# The filling of voids for F1-1: CoRe6Au

Its self-consistent runs, the preliminary ones and those for corrections included. Energies and band edges depend on the cutoff and k-points, and different programs and functionals share no zero
| Program | Functional | Cutoff (eV) | Cell | Å³/atom | k-points | Energy (eV) | Pressure (GPa) | Largest force (eV/Å) |
| --- | --- | --- | --- | --- | --- | --- | --- | --- |
| VASP | r2scan+rvv10 (spin) | 500 | Re12Co2Au2 | 14.180 | 10 | −771.81034 |  | 0.1335 |
| VASP | r2scan+rvv10 | 600 | Re12Co2Au2 | 14.167 | 12 | −772.04706 | 0.060 | 0.0116 |
| VASP | r2scan+rvv10 (spin) | 500 | Re12Co2Au2H1 | 13.463 | 13 | −774.99019 |  | 0.3303 |
| VASP | r2scan+rvv10 | 600 | Re12Co2Au2H1 | 13.435 | 19 | −775.34608 | 0.014 | 0.0049 |
| VASP | r2scan+rvv10 (spin) | 500 | Re12Co2Au2H2 | 12.819 | 13 | −777.96633 |  | 0.5130 |
| VASP | r2scan+rvv10 | 600 | Re12Co2Au2H2 | 12.797 | 15 | −778.40781 | 0.068 | 0.0325 |
| VASP | r2scan+rvv10 (spin) | 500 | Re12Co2Au2H1 | 13.435 | 13 | −775.01311 |  | 0.1583 |
| VASP | r2scan+rvv10 | 600 | Re12Co2Au2H1 | 13.449 | 42 | −775.22998 | −0.025 | 0.0079 |
| VASP | r2scan+rvv10 (spin) | 500 | Re12Co2Au2H1 | 13.449 | 55 | −775.02521 |  | 0.0797 |
| VASP | r2scan+rvv10 | 500 | Re12Co2Au2H1 | 13.449 | 55 | −775.02520 |  | 0.0764 |
| VASP | r2scan+rvv10 | 600 | Re12Co2Au2H1 | 13.449 | 106 | −775.21547 | −0.037 | 0.0610 |
| VASP | r2scan+rvv10 (spin) | 500 | Re8H1 | 13.350 | 12 | −434.31283 |  | 0.3173 |
| VASP | r2scan+rvv10 | 600 | Re8H1 | 13.187 | 14 | −434.35715 | 0.061 | 0.0054 |
| VASP | r2scan+rvv10 (spin) | 500 | Re8H1 | 13.187 | 31 | −434.25997 |  | 0.2995 |
| VASP | r2scan+rvv10 | 500 | Re8H1 | 13.187 | 31 | −434.25997 |  | 0.2988 |
| VASP | r2scan+rvv10 | 600 | Re8H1 | 13.187 | 56 | −434.33522 | −0.155 | 0.2634 |
| VASP | r2scan+rvv10 | 600 | Re8H1 | 13.212 | 56 | −434.36117 | −0.027 | 0.0090 |
| VASP | r2scan+rvv10 (spin) | 500 | H2 | 11.780 | 30 | −6.81535 |  | 0.0908 |
| VASP | r2scan+rvv10 | 600 | H2 | 12.342 | 18 | −6.82594 | −0.005 | 0.0026 |
| VASP | r2scan+rvv10 | 600 | H2 | 92.853 | 18 | −6.81724 | 0.263 | 0.1970 |
| VASP | r2scan+rvv10 | 600 | H2 | 10.029 | 6 | −6.82732 | 0.073 | 0.0497 |
| VASP | r2scan+rvv10 | 600 | H2 | 14.601 | 22 | −6.82494 | 0.010 | 0.0037 |
| VASP | r2scan+rvv10 | 600 | H2 | 12.004 | 18 | −6.82567 | −0.002 | 0.0020 |
| VASP | r2scan+rvv10 (spin) | 500 | Co2Re6 | 13.645 | 12 | −350.87484 |  | 0.1345 |
| VASP | r2scan+rvv10 (spin) | 600 | Co2Re6 | 13.424 | 12 | −351.04934 | −0.099 | 0.0003 |
| VASP | r2scan+rvv10 | 500 | Co2Re6 | 13.424 | 35 | −350.93971 |  | 0.0407 |
| VASP | r2scan+rvv10 (spin) | 500 | Co2Re6 | 13.424 | 35 | −350.93971 |  | 0.0325 |
| VASP | r2scan+rvv10 (spin) | 500 | Co2Re6 | 13.424 | 35 | −350.93977 |  | 0.0294 |
| VASP | r2scan+rvv10 (spin) | 500 | Co2Re6 | 13.424 | 35 | −350.93970 |  | 0.0362 |
| VASP | r2scan+rvv10 (spin) | 500 | Co4Re12 | 13.424 | 46 | −701.87862 |  | 0.0332 |
| VASP | r2scan+rvv10 (spin) | 600 | Co2Re6 | 13.424 | 50 | −351.08145 | −0.298 | 0.0202 |
| VASP | r2scan+rvv10 (spin) | 600 | Co2Re6 | 13.424 | 50 | −351.08145 | −0.238 | 0.0220 |
| VASP | r2scan+rvv10 | 600 | Re12Co2Au2H1 | 13.449 | 100 | −775.21280 | −0.037 | 0.0625 |
